# Ordering by a cluster expansion and Monte Carlo: GeRh8Au3

DFT here is VASP in r²SCAN+rVV10.

## The cells

The lattice of GeRh8Au3 (S1, framework F1), in its primitive cell (Å, degrees and fractional coordinates), with the shared sites' fillings Ge 0.0833, Rh 0.667, Au 0.25
Fm-3m; a 2.743, b 2.743, c 2.743, α 60.0, β 60.0, γ 60.0
Ge/Rh/Au 0.500 0.500 0.500

The last line of VASP's OSZICAR on the fine mesh, in eV for the primitive cell
O1, 12 atoms: 1 F= -.34533773E+03 E0= -.34530858E+03  d E =-.583018E-01
O2, 12 atoms: 1 F= -.34531402E+03 E0= -.34528248E+03  d E =-.630784E-01
O3, 12 atoms: 1 F= -.34518571E+03 E0= -.34515356E+03  d E =-.643012E-01
O4, 24 atoms: 1 F= -.69015741E+03 E0= -.69009228E+03  d E =-.130263E+00
O5, 12 atoms: 1 F= -.34507278E+03 E0= -.34503925E+03  d E =-.670504E-01
O6, 12 atoms: 1 F= -.34506593E+03 E0= -.34503731E+03  d E =-.572560E-01
O7, 12 atoms: 1 F= -.34506269E+03 E0= -.34502483E+03  d E =-.757345E-01
O8, 12 atoms: 1 F= -.34501907E+03 E0= -.34498802E+03  d E =-.621045E-01
O9, 12 atoms: 1 F= -.34497456E+03 E0= -.34494695E+03  d E =-.552172E-01
O10, 12 atoms: 1 F= -.34497119E+03 E0= -.34494215E+03  d E =-.580968E-01
O11, 12 atoms: 1 F= -.34496972E+03 E0= -.34493339E+03  d E =-.726638E-01
O12, 24 atoms: 1 F= -.68989954E+03 E0= -.68982725E+03  d E =-.144580E+00
O13, 12 atoms: 1 F= -.34490034E+03 E0= -.34486277E+03  d E =-.751357E-01
O14, 12 atoms: 1 F= -.34487940E+03 E0= -.34484484E+03  d E =-.691239E-01
O15, 12 atoms: 1 F= -.34487040E+03 E0= -.34483205E+03  d E =-.767045E-01
O16, 12 atoms: 1 F= -.34485692E+03 E0= -.34482315E+03  d E =-.675350E-01
O17, 12 atoms: 1 F= -.34484163E+03 E0= -.34480473E+03  d E =-.737989E-01
O18, 12 atoms: 1 F= -.34481228E+03 E0= -.34477150E+03  d E =-.815454E-01
O19, 12 atoms: 1 F= -.34479939E+03 E0= -.34476360E+03  d E =-.715832E-01
O20, 12 atoms: 1 F= -.34479235E+03 E0= -.34475662E+03  d E =-.714694E-01
O21, 24 atoms: 1 F= -.68957160E+03 E0= -.68949980E+03  d E =-.143594E+00
O22, 12 atoms: 1 F= -.34477796E+03 E0= -.34474818E+03  d E =-.595585E-01
O23, 12 atoms: 1 F= -.34475107E+03 E0= -.34471872E+03  d E =-.646915E-01
O24, 12 atoms: 1 F= -.34474556E+03 E0= -.34470846E+03  d E =-.742093E-01
O25, 12 atoms: 1 F= -.34471641E+03 E0= -.34468104E+03  d E =-.707493E-01
O26, 12 atoms: 1 F= -.34470686E+03 E0= -.34466614E+03  d E =-.814313E-01
O27, 12 atoms: 1 F= -.34468885E+03 E0= -.34465021E+03  d E =-.772792E-01
O28, 12 atoms: 1 F= -.34467586E+03 E0= -.34464146E+03  d E =-.687920E-01
O29, 12 atoms: 1 F= -.34466024E+03 E0= -.34462540E+03  d E =-.696742E-01
O30, 12 atoms: 1 F= -.34464877E+03 E0= -.34461280E+03  d E =-.719415E-01
O31, 12 atoms: 1 F= -.34464617E+03 E0= -.34460969E+03  d E =-.729513E-01
O32, 12 atoms: 1 F= -.34463947E+03 E0= -.34459899E+03  d E =-.809561E-01
O33, 12 atoms: 1 F= -.34463599E+03 E0= -.34459480E+03  d E =-.823661E-01
O34, 12 atoms: 1 F= -.34461367E+03 E0= -.34457748E+03  d E =-.723709E-01
O35, 12 atoms: 1 F= -.34460821E+03 E0= -.34457644E+03  d E =-.635506E-01
O36, 12 atoms: 1 F= -.34459670E+03 E0= -.34455790E+03  d E =-.775835E-01
O37, 12 atoms: 1 F= -.34459186E+03 E0= -.34455076E+03  d E =-.822001E-01
O38, 12 atoms: 1 F= -.34457958E+03 E0= -.34454599E+03  d E =-.671883E-01
O39, 12 atoms: 1 F= -.34457885E+03 E0= -.34454189E+03  d E =-.739189E-01
O40, 12 atoms: 1 F= -.34457345E+03 E0= -.34453481E+03  d E =-.772782E-01
O41, 12 atoms: 1 F= -.34454439E+03 E0= -.34450769E+03  d E =-.733924E-01
O42, 12 atoms: 1 F= -.34452659E+03 E0= -.34448680E+03  d E =-.795799E-01
O43, 12 atoms: 1 F= -.34452157E+03 E0= -.34448616E+03  d E =-.708031E-01
O44, 12 atoms: 1 F= -.34452031E+03 E0= -.34448181E+03  d E =-.770019E-01
O45, 12 atoms: 1 F= -.34449560E+03 E0= -.34446126E+03  d E =-.686741E-01
O46, 12 atoms: 1 F= -.34449822E+03 E0= -.34446048E+03  d E =-.754883E-01
O47, 12 atoms: 1 F= -.34449333E+03 E0= -.34445733E+03  d E =-.720123E-01
O48, 12 atoms: 1 F= -.34448978E+03 E0= -.34445631E+03  d E =-.669398E-01
O49, 12 atoms: 1 F= -.34449287E+03 E0= -.34445434E+03  d E =-.770434E-01
O50, 12 atoms: 1 F= -.34448428E+03 E0= -.34444829E+03  d E =-.719728E-01
O51, 12 atoms: 1 F= -.34446230E+03 E0= -.34442648E+03  d E =-.716329E-01
F1-SQS, 36 atoms: 1 F= -.10333962E+04 E0= -.10332754E+04  d E =-.241664E+00
O53, 12 atoms: 1 F= -.34445822E+03 E0= -.34441998E+03  d E =-.764777E-01
O54, 12 atoms: 1 F= -.34445191E+03 E0= -.34441989E+03  d E =-.640268E-01
O55, 12 atoms: 1 F= -.34445948E+03 E0= -.34441983E+03  d E =-.793178E-01
O56, 12 atoms: 1 F= -.34443894E+03 E0= -.34440480E+03  d E =-.682847E-01
O57, 12 atoms: 1 F= -.34443596E+03 E0= -.34440444E+03  d E =-.630375E-01
O58, 12 atoms: 1 F= -.34444022E+03 E0= -.34439733E+03  d E =-.857624E-01
O59, 12 atoms: 1 F= -.34442924E+03 E0= -.34439413E+03  d E =-.702285E-01
O60, 12 atoms: 1 F= -.34437802E+03 E0= -.34433850E+03  d E =-.790418E-01
O61, 12 atoms: 1 F= -.34436346E+03 E0= -.34432674E+03  d E =-.734407E-01
O62, 12 atoms: 1 F= -.34434033E+03 E0= -.34430709E+03  d E =-.664666E-01
O63, 12 atoms: 1 F= -.34434225E+03 E0= -.34430612E+03  d E =-.722590E-01
O64, 12 atoms: 1 F= -.34433129E+03 E0= -.34429388E+03  d E =-.748257E-01
O65, 12 atoms: 1 F= -.34429462E+03 E0= -.34425097E+03  d E =-.873032E-01
O66, 12 atoms: 1 F= -.34426393E+03 E0= -.34422620E+03  d E =-.754526E-01
O67, 12 atoms: 1 F= -.34422692E+03 E0= -.34418878E+03  d E =-.762705E-01
O68, 12 atoms: 1 F= -.34415846E+03 E0= -.34411694E+03  d E =-.830359E-01
O69, 12 atoms: 1 F= -.34415291E+03 E0= -.34411315E+03  d E =-.795188E-01

Orderings in DFT, in meV per atom from the lowest. Those without an earlier name are named O with their rank
| Ordering | Atoms | Space group | Volume (Å³/atom) | Gap in r²SCAN+rVV10 (eV) | DFT | Predicted with it left out |
| --- | --- | --- | --- | --- | --- | --- |
| O1 | 12 | Cm | 14.59 | 0.000 | 0.00 | 4.98 |
| O2 | 12 | Cm | 14.68 | 0.000 | 2.17 | 9.16 |
| O3 | 12 | Pm | 14.68 | 0.000 | 12.92 | 0.03 |
| O4 | 24 | Pm | 14.66 | 0.000 | 21.87 | 40.90 |
| O5 | 12 | Pm | 14.58 | 0.000 | 22.44 | 18.41 |
| O6 | 12 | Pmm2 | 14.53 | 0.000 | 22.61 | 21.66 |
| O7 | 12 | Cm | 14.56 | 0.000 | 23.65 | 25.06 |
| O8 | 12 | Cm | 14.56 | 0.000 | 26.71 | 31.42 |
| O9 | 12 | Cm | 14.66 | 0.000 | 30.14 | 26.93 |
| O10 | 12 | Pm | 14.76 | 0.000 | 30.54 | 31.94 |
| O11 | 12 | Cm | 14.57 | 0.000 | 31.27 | 30.96 |
| O12 | 24 | Cm | 14.58 | 0.000 | 32.91 | 35.97 |
| O13 | 12 | Cm | 14.57 | 0.000 | 37.15 | 29.63 |
| O14 | 12 | Pm | 14.64 | 0.000 | 38.64 | 55.68 |
| O15 | 12 | Cm | 14.61 | 0.000 | 39.71 | 56.72 |
| O16 | 12 | Pm | 14.65 | 0.000 | 40.45 | 38.85 |
| O17 | 12 | Cm | 14.55 | 0.000 | 41.99 | 62.95 |
| O18 | 12 | Cm | 14.73 | 0.000 | 44.76 | 46.97 |
| O19 | 12 | Pm | 14.73 | 0.000 | 45.41 | 40.37 |
| O20 | 12 | Pm | 14.56 | 0.000 | 46.00 | 43.37 |
| O21 | 24 | Pm | 14.59 | 0.000 | 46.56 | 65.51 |
| O22 | 12 | Pm | 14.63 | 0.000 | 46.70 | 54.19 |
| O23 | 12 | Pm | 14.64 | 0.000 | 49.15 | 53.42 |
| O24 | 12 | Pm | 14.66 | 0.000 | 50.01 | 45.84 |
| O25 | 12 | P1 | 14.59 | 0.000 | 52.30 | 55.32 |
| O26 | 12 | Pm | 14.75 | 0.000 | 53.54 | 63.49 |
| O27 | 12 | Cm | 14.74 | 0.000 | 54.86 | 57.58 |
| O28 | 12 | P1 | 14.65 | 0.000 | 55.59 | 59.63 |
| O29 | 12 | Pm | 14.64 | 0.000 | 56.93 | 60.30 |
| O30 | 12 | P1 | 14.58 | 0.000 | 57.98 | 68.79 |
| O31 | 12 | P1 | 14.56 | 0.000 | 58.24 | 56.72 |
| O32 | 12 | Cm | 14.59 | 0.000 | 59.13 | 59.07 |
| O33 | 12 | Pm | 14.61 | 0.000 | 59.48 | 47.31 |
| O34 | 12 | P1 | 14.56 | 0.000 | 60.92 | 64.83 |
| O35 | 12 | Pm | 14.65 | 0.000 | 61.01 | 59.03 |
| O36 | 12 | Cm | 14.55 | 0.000 | 62.56 | 63.33 |
| O37 | 12 | P1 | 14.56 | 0.000 | 63.15 | 61.38 |
| O38 | 12 | Cm | 14.61 | 0.000 | 63.55 | 62.59 |
| O39 | 12 | P1 | 14.56 | 0.000 | 63.89 | 59.92 |
| O40 | 12 | P1 | 14.61 | 0.000 | 64.48 | 69.48 |
| O41 | 12 | P1 | 14.56 | 0.000 | 66.74 | 59.25 |
| O42 | 12 | Pm | 14.62 | 0.000 | 68.48 | 73.12 |
| O43 | 12 | Cm | 14.62 | 0.000 | 68.53 | 78.60 |
| O44 | 12 | Pm | 14.59 | 0.000 | 68.90 | 69.14 |
| O45 | 12 | Pm | 14.63 | 0.000 | 70.61 | 60.77 |
| O46 | 12 | P1 | 14.59 | 0.000 | 70.67 | 65.63 |
| O47 | 12 | P1 | 14.60 | 0.000 | 70.94 | 66.49 |
| O48 | 12 | Pm | 14.69 | 0.000 | 71.02 | 55.45 |
| O49 | 12 | Cm | 14.58 | 0.000 | 71.19 | 69.59 |
| O50 | 12 | P1 | 14.63 | 0.000 | 71.69 | 69.84 |
| O51 | 12 | P1 | 14.57 | 0.000 | 73.51 | 66.68 |
| F1-SQS | 36 | P1 | 14.62 | 0.000 | 73.62 | 66.89 |
| O53 | 12 | Pm | 14.59 | 0.000 | 74.05 | 56.22 |
| O54 | 12 | P1 | 14.58 | 0.000 | 74.06 | 76.08 |
| O55 | 12 | Pm | 14.58 | 0.000 | 74.06 | 73.11 |
| O56 | 12 | Pm | 14.64 | 0.000 | 75.31 | 85.17 |
| O57 | 12 | Cm | 14.74 | 0.000 | 75.34 | 80.65 |
| O58 | 12 | P1 | 14.56 | 0.000 | 75.94 | 63.59 |
| O59 | 12 | P1 | 14.56 | 0.000 | 76.20 | 72.64 |
| O60 | 12 | Pm | 14.67 | 0.000 | 80.84 | 73.43 |
| O61 | 12 | Pm | 14.62 | 0.000 | 81.82 | 75.62 |
| O62 | 12 | Cm | 14.78 | 0.000 | 83.46 | 81.43 |
| O63 | 12 | P1 | 14.57 | 0.000 | 83.54 | 77.53 |
| O64 | 12 | P1 | 14.58 | 0.000 | 84.56 | 82.63 |
| O65 | 12 | P-1 | 14.59 | 0.000 | 88.13 | 79.48 |
| O66 | 12 | P1 | 14.60 | 0.000 | 90.20 | 87.83 |
| O67 | 12 | Cm | 14.69 | 0.000 | 93.32 | 94.00 |
| O68 | 12 | C2 | 14.53 | 0.000 | 99.30 | 95.05 |
| O69 | 12 | P1 | 14.59 | 0.000 | 99.62 | 91.36 |

## The lowest new orderings as DFT relaxed them

O1: a 2.760, b 4.735, c 14.172, α 81.8, β 95.6, γ 106.9
Rh 0.883 0.887 0.879
Rh 0.130 0.462 0.799
Rh 0.631 0.622 0.640
Au 0.127 0.785 0.469
Rh 0.381 0.046 0.715
Rh 0.885 0.209 0.561
Au 0.366 0.357 0.374
Rh 0.846 0.508 0.183
Ge 0.366 0.698 0.035
Au 0.604 0.928 0.280
Rh 0.095 0.079 0.111
Rh 0.639 0.320 0.957
Energy 0.00 meV per atom.

O2: a 2.761, b 4.702, c 14.331, α 82.9, β 95.5, γ 107.1
Rh 0.887 0.906 0.868
Rh 0.134 0.473 0.794
Rh 0.629 0.625 0.634
Rh 0.127 0.776 0.478
Rh 0.383 0.056 0.711
Rh 0.876 0.196 0.557
Au 0.368 0.348 0.388
Au 0.838 0.477 0.199
Ge 0.377 0.737 0.017
Au 0.603 0.913 0.293
Rh 0.078 0.047 0.108
Rh 0.647 0.337 0.957
Energy 2.17 meV per atom.

O3: a 2.756, b 3.812, c 16.780, α 88.1, β 90.0, γ 90.0
Au 0.000 0.491 0.821
Rh 0.000 0.516 0.654
Rh 0.000 0.538 0.495
Rh 0.000 0.569 0.337
Rh 0.000 0.429 0.180
Au 0.000 0.463 0.014
Rh 0.500 0.004 0.730
Rh 0.500 0.027 0.576
Rh 0.500 0.054 0.418
Ge 0.500 0.010 0.261
Rh 0.500 0.944 0.106
Au 0.500 0.977 0.918
Energy 12.92 meV per atom.

O4: a 2.770, b 7.952, c 16.112, α 97.7, β 90.0, γ 90.0
Rh 0.000 0.471 0.983
Au 0.500 0.555 0.296
Au 0.500 0.356 0.112
Rh 0.500 0.181 0.945
Ge 0.000 0.582 0.601
Rh 0.000 0.494 0.445
Au 0.000 0.249 0.249
Rh 0.000 0.062 0.065
Rh 0.000 0.898 0.904
Rh 0.500 0.604 0.866
Rh 0.500 0.449 0.712
Rh 0.500 0.318 0.555
Au 0.500 0.170 0.390
Au 0.500 0.943 0.204
Au 0.500 0.765 0.033
Rh 0.000 0.314 0.830
Rh 0.000 0.162 0.668
Rh 0.000 0.017 0.511
Rh 0.000 0.858 0.346
Rh 0.000 0.647 0.161
Rh 0.500 0.030 0.786
Rh 0.500 0.856 0.620
Ge 0.500 0.760 0.458
Rh 0.000 0.741 0.750
Energy 21.87 meV per atom.

O5: a 2.765, b 4.709, c 13.440, α 92.1, β 90.0, γ 90.0
Au 0.000 0.835 0.592
Au 0.500 0.331 0.585
Rh 0.000 0.158 0.404
Au 0.500 0.659 0.410
Rh 0.000 0.476 0.235
Rh 0.000 0.814 0.080
Rh 0.500 0.982 0.242
Ge 0.500 0.310 0.088
Rh 0.000 0.209 0.933
Rh 0.500 0.705 0.916
Rh 0.000 0.510 0.763
Rh 0.500 0.022 0.766
Energy 22.44 meV per atom.

O6: a 2.771, b 7.561, c 8.326, α 90.0, β 90.0, γ 90.0
Au 0.000 0.494 0.000
Au 0.500 0.757 0.826
Rh 0.000 0.016 0.000
Rh 0.000 0.485 0.656
Rh 0.500 0.243 0.830
Rh 0.500 0.752 0.500
Rh 0.000 0.017 0.656
Rh 0.000 0.485 0.344
Ge 0.500 0.253 0.500
Au 0.500 0.757 0.174
Rh 0.000 0.017 0.344
Rh 0.500 0.243 0.170
Energy 22.61 meV per atom.

O7: a 2.772, b 7.307, c 9.377, α 110.1, β 90.0, γ 100.9
Rh 0.249 0.499 0.131
Au 0.248 0.495 0.617
Rh 0.747 0.493 0.363
Rh 0.411 0.822 0.536
Rh 0.910 0.821 0.295
Rh 0.576 0.152 0.426
Ge 0.080 0.160 0.203
Au 0.752 0.504 0.882
Rh 0.424 0.848 0.056
Rh 0.922 0.844 0.802
Rh 0.582 0.163 0.974
Au 0.078 0.156 0.701
Energy 23.65 meV per atom.

O8: a 2.770, b 4.755, c 14.027, α 82.1, β 95.7, γ 106.9
Au 0.122 0.454 0.790
Au 0.361 0.020 0.702
Rh 0.604 0.598 0.610
Rh 0.103 0.753 0.453
Rh 0.858 0.189 0.527
Ge 0.375 0.375 0.374
Rh 0.647 0.997 0.297
Rh 0.138 0.139 0.138
Rh 0.889 0.563 0.215
Rh 0.391 0.729 0.052
Au 0.635 0.301 0.968
Rh 0.879 0.871 0.887
Energy 26.71 meV per atom.

O9: a 2.769, b 4.624, c 14.265, α 104.6, β 95.6, γ 90.0
Rh 0.557 0.809 0.113
Au 0.970 0.632 0.940
Au 0.447 0.095 0.893
Au 0.046 0.289 0.092
Rh 0.291 0.657 0.582
Ge 0.863 0.921 0.726
Rh 0.376 0.465 0.753
Rh 0.214 0.879 0.428
Rh 0.794 0.167 0.587
Rh 0.635 0.594 0.270
Rh 0.134 0.089 0.268
Rh 0.711 0.374 0.423
Energy 30.14 meV per atom.

O10: a 2.754, b 4.650, c 13.837, α 90.1, β 90.0, γ 90.0
Rh 0.500 0.555 0.761
Ge 0.000 0.011 0.780
Au 0.000 0.246 0.612
Au 0.500 0.746 0.564
Au 0.500 0.187 0.413
Rh 0.000 0.684 0.391
Rh 0.500 0.514 0.238
Rh 0.000 0.013 0.236
Rh 0.000 0.348 0.084
Rh 0.500 0.849 0.081
Rh 0.500 0.182 0.921
Rh 0.000 0.676 0.926
Energy 30.54 meV per atom.

O11: a 2.783, b 7.267, c 9.403, α 110.1, β 90.0, γ 101.0
Rh 0.251 0.502 0.128
Au 0.243 0.486 0.611
Rh 0.743 0.486 0.359
Rh 0.418 0.836 0.536
Rh 0.909 0.818 0.295
Rh 0.573 0.146 0.437
Ge 0.084 0.167 0.208
Au 0.748 0.497 0.878
Rh 0.429 0.859 0.067
Au 0.919 0.837 0.799
Rh 0.587 0.175 0.971
Rh 0.075 0.151 0.699
Energy 31.27 meV per atom.

O12: a 3.854, b 8.162, c 11.813, α 103.8, β 90.0, γ 103.7
Rh 0.750 0.500 0.758
Rh 0.250 0.500 0.586
Rh 0.368 0.736 0.803
Rh 0.761 0.523 0.416
Rh 0.253 0.505 0.242
Au 0.871 0.742 0.632
Ge 0.371 0.741 0.433
Au 0.999 0.997 0.840
Au 0.499 0.998 0.663
Rh 0.749 0.498 0.084
Rh 0.254 0.508 0.927
Rh 0.874 0.747 0.277
Ge 0.375 0.751 0.124
Rh 0.984 0.969 0.487
Rh 0.493 0.986 0.320
Rh 0.131 0.262 0.708
Au 0.624 0.248 0.537
Rh 0.871 0.742 0.961
Rh 0.997 0.994 0.161
Rh 0.497 0.994 0.011
Au 0.125 0.249 0.369
Rh 0.628 0.255 0.203
Rh 0.126 0.251 0.050
Au 0.626 0.252 0.879
Energy 32.91 meV per atom.

O13: a 2.762, b 4.777, c 14.005, α 81.9, β 84.3, γ 73.2
Rh 0.122 0.887 0.879
Rh 0.370 0.310 0.965
Rh 0.611 0.745 0.042
Ge 0.884 0.123 0.118
Rh 0.130 0.199 0.551
Au 0.373 0.630 0.633
Rh 0.615 0.061 0.718
Rh 0.870 0.468 0.804
Rh 0.156 0.499 0.197
Rh 0.407 0.930 0.266
Au 0.647 0.348 0.368
Au 0.886 0.784 0.454
Energy 37.15 meV per atom.

O14: a 2.772, b 6.713, c 9.471, α 85.5, β 90.0, γ 90.0
Au 0.000 0.839 0.418
Rh 0.000 0.155 0.591
Rh 0.500 0.488 0.507
Rh 0.500 0.809 0.670
Rh 0.500 0.128 0.835
Rh 0.000 0.467 0.748
Ge 0.000 0.818 0.886
Au 0.000 0.200 0.082
Rh 0.500 0.539 0.988
Au 0.500 0.849 0.158
Rh 0.500 0.190 0.343
Rh 0.000 0.505 0.257
Energy 38.64 meV per atom.

O15: a 2.782, b 4.655, c 14.087, α 105.0, β 95.7, γ 90.0
Rh 0.549 0.886 0.097
Au 0.966 0.601 0.931
Rh 0.468 0.105 0.936
Rh 0.049 0.380 0.099
Rh 0.277 0.589 0.554
Au 0.873 0.760 0.746
Rh 0.385 0.279 0.770
Rh 0.210 0.968 0.420
Au 0.799 0.122 0.597
Rh 0.630 0.671 0.260
Rh 0.128 0.165 0.257
Ge 0.703 0.444 0.407
Energy 39.71 meV per atom.

O16: a 2.765, b 7.582, c 8.386, α 91.5, β 90.0, γ 90.0
Au 0.000 0.504 0.507
Rh 0.000 0.513 0.845
Au 0.000 0.506 0.172
Rh 0.000 0.997 0.514
Rh 0.500 0.254 0.674
Rh 0.000 0.015 0.826
Rh 0.500 0.245 0.994
Rh 0.000 0.966 0.138
Au 0.500 0.224 0.326
Rh 0.500 0.764 0.673
Ge 0.500 0.759 0.974
Rh 0.500 0.772 0.341
Energy 40.45 meV per atom.

## Every temperature

Canonical Monte Carlo (mchammer), cooling 16 boxes of 12×12×12 cells with 1728 shared sites, for about 167 kept sweeps at each temperature. Energies are from the lowest ordering in DFT, and ± is the standard error over the boxes. Vibrations are left out. The random limit, as the mean of 60 random fillings of one box, has 65.70 meV per atom (its height over that ordering's fitted energy varies by ± 2.42 over refits), and an entropy of 0.8240 k per atom, from which the rest is integrated. Its error grows on cooling, and can take it below zero
| T (K) | Energy (meV/atom) | Heat capacity (k per shared site) | Entropy (k/atom) | Free energy (meV/atom) |
| --- | --- | --- | --- | --- |
| 40000 | 64.70 ± 0.03 | 0.000 ± 0.000 | 0.8238 | −2774.93 |
| 16000 | 63.02 ± 0.03 | 0.002 ± 0.000 | 0.8230 | −1071.66 |
| 9000 | 60.53 ± 0.07 | 0.007 ± 0.000 | 0.8205 | −575.78 |
| 6000 | 57.40 ± 0.06 | 0.020 ± 0.001 | 0.8154 | −364.20 |
| 4000 | 51.60 ± 0.08 | 0.062 ± 0.002 | 0.8014 | −224.63 |
| 3000 | 39.88 ± 0.33 | 0.253 ± 0.011 | 0.7617 | −157.04 |
| 2400 | 9.68 ± 0.35 | 0.551 ± 0.040 | 0.6303 | −120.68 |
| 2000 | −9.69 ± 0.21 | 0.486 ± 0.045 | 0.5273 | −100.56 |
| 1700 | −20.72 ± 0.18 | 0.296 ± 0.020 | 0.4576 | −87.76 |
| 1450 | −27.75 ± 0.17 | 0.256 ± 0.017 | 0.4055 | −78.42 |
| 1200 | −33.21 ± 0.11 | 0.207 ± 0.015 | 0.3572 | −70.15 |
| 1050 | −35.92 ± 0.09 | 0.215 ± 0.012 | 0.3292 | −65.71 |
| 1027 | −36.37 ± 0.11 | 0.219 ± 0.016 | 0.3241 | −65.06 |
| 987 | −37.09 ± 0.10 | 0.202 ± 0.010 | 0.3159 | −63.95 |
| 948 | −37.96 ± 0.15 | 0.270 ± 0.031 | 0.3054 | −62.91 |
| 900 | −38.99 ± 0.19 | 0.310 ± 0.037 | 0.2925 | −61.67 |
| 869 | −40.77 ± 0.30 | 0.713 ± 0.110 | 0.2692 | −60.92 |
| 829 | −46.70 ± 0.32 | 1.158 ± 0.187 | 0.1880 | −60.13 |
| 780 | −50.09 ± 0.19 | 0.418 ± 0.046 | 0.1391 | −59.44 |
| 750 | −51.19 ± 0.15 | 0.370 ± 0.032 | 0.1223 | −59.10 |
| 711 | −52.23 ± 0.14 | 0.242 ± 0.017 | 0.1058 | −58.71 |
| 680 | −53.19 ± 0.16 | 0.203 ± 0.015 | 0.0897 | −58.45 |
| 632 | −54.20 ± 0.17 | 0.152 ± 0.018 | 0.0720 | −58.12 |
| 600 | −54.60 ± 0.21 | 0.125 ± 0.013 | 0.0643 | −57.93 |
| 520 | −55.61 ± 0.21 | 0.054 ± 0.011 | 0.0434 | −57.55 |
| 450 | −56.00 ± 0.19 | 0.031 ± 0.005 | 0.0339 | −57.32 |
| 390 | −56.27 ± 0.18 | 0.013 ± 0.002 | 0.0265 | −57.16 |
| 340 | −56.53 ± 0.18 | 0.013 ± 0.005 | 0.0183 | −57.06 |
| 300 | −56.66 ± 0.18 | 0.006 ± 0.002 | 0.0135 | −57.01 |
| 260 | −56.71 ± 0.17 | 0.002 ± 0.001 | 0.0114 | −56.96 |
| 225 | −56.74 ± 0.17 | 0.001 ± 0.000 | 0.0101 | −56.93 |
| 195 | −56.75 ± 0.16 | 0.002 ± 0.001 | 0.0095 | −56.91 |
| 170 | −56.77 ± 0.16 | 0.000 ± 0.000 | 0.0077 | −56.89 |
| 145 | −56.78 ± 0.16 | 0.000 ± 0.000 | 0.0071 | −56.87 |
| 125 | −56.79 ± 0.16 | 0.000 ± 0.000 | 0.0069 | −56.86 |
| 105 | −56.78 ± 0.16 | 0.000 ± 0.000 | 0.0070 | −56.85 |
| 90 | −56.79 ± 0.16 | 0.003 ± 0.002 | 0.0064 | −56.84 |
| 75 | −56.79 ± 0.16 | 0.000 ± 0.000 | 0.0056 | −56.83 |
| 62 | −56.80 ± 0.16 | 0.000 ± 0.000 | 0.0055 | −56.82 |
| 50 | −56.80 ± 0.16 | 0.000 ± 0.000 | 0.0055 | −56.82 |
| 40 | −56.80 ± 0.16 | 0.000 ± 0.000 | 0.0052 | −56.81 |

Order of Ge/Rh/Au in those boxes. α is the Warren–Cowley parameter of a shell, with its number of neighbours: negative where unlike neighbours are commoner than by chance. The strongest wave's share of the occupations' variance, and the correlation beyond a quarter of the box along each axis (a root mean square), are near 0 without long-range order
| T (K) | α at 2.74 Å (12) | α at 3.88 Å (6) | α at 4.75 Å (24) | α at 5.49 Å (12) | α at 6.13 Å (24) | Strongest wave | Far along a | Far along b | Far along c |
| --- | --- | --- | --- | --- | --- | --- | --- | --- | --- |
| 40000 | 0.002 | 0.001 | −0.001 | −0.001 | −0.001 | 0.007 | 0.02 | 0.02 | 0.02 |
| 16000 | 0.006 | 0.004 | 0.000 | −0.002 | 0.000 | 0.007 | 0.02 | 0.02 | 0.02 |
| 9000 | 0.013 | 0.008 | 0.000 | 0.000 | 0.001 | 0.007 | 0.02 | 0.02 | 0.02 |
| 6000 | 0.023 | 0.013 | 0.002 | −0.001 | 0.002 | 0.007 | 0.02 | 0.02 | 0.02 |
| 4000 | 0.043 | 0.030 | 0.011 | 0.008 | 0.007 | 0.009 | 0.02 | 0.02 | 0.02 |
| 3000 | 0.102 | 0.078 | 0.047 | 0.038 | 0.033 | 0.019 | 0.02 | 0.03 | 0.03 |
| 2400 | 0.260 | 0.234 | 0.194 | 0.177 | 0.156 | 0.069 | 0.07 | 0.07 | 0.07 |
| 2000 | 0.359 | 0.329 | 0.283 | 0.262 | 0.231 | 0.096 | 0.10 | 0.11 | 0.09 |
| 1700 | 0.415 | 0.383 | 0.332 | 0.308 | 0.272 | 0.113 | 0.12 | 0.13 | 0.10 |
| 1450 | 0.447 | 0.418 | 0.359 | 0.338 | 0.297 | 0.119 | 0.13 | 0.13 | 0.11 |
| 1200 | 0.469 | 0.442 | 0.377 | 0.362 | 0.313 | 0.125 | 0.14 | 0.14 | 0.12 |
| 1050 | 0.476 | 0.456 | 0.383 | 0.375 | 0.319 | 0.126 | 0.15 | 0.14 | 0.11 |
| 1027 | 0.477 | 0.458 | 0.383 | 0.377 | 0.320 | 0.126 | 0.15 | 0.14 | 0.12 |
| 987 | 0.479 | 0.462 | 0.384 | 0.381 | 0.321 | 0.125 | 0.15 | 0.14 | 0.12 |
| 948 | 0.480 | 0.467 | 0.384 | 0.388 | 0.321 | 0.125 | 0.15 | 0.15 | 0.12 |
| 900 | 0.480 | 0.474 | 0.383 | 0.396 | 0.322 | 0.125 | 0.15 | 0.15 | 0.12 |
| 869 | 0.479 | 0.480 | 0.379 | 0.420 | 0.317 | 0.126 | 0.15 | 0.15 | 0.12 |
| 829 | 0.475 | 0.470 | 0.364 | 0.513 | 0.300 | 0.123 | 0.17 | 0.17 | 0.13 |
| 780 | 0.475 | 0.452 | 0.359 | 0.564 | 0.293 | 0.124 | 0.19 | 0.20 | 0.17 |
| 750 | 0.475 | 0.447 | 0.357 | 0.579 | 0.291 | 0.123 | 0.20 | 0.21 | 0.17 |
| 711 | 0.475 | 0.443 | 0.355 | 0.592 | 0.290 | 0.124 | 0.21 | 0.22 | 0.17 |
| 680 | 0.476 | 0.436 | 0.355 | 0.605 | 0.288 | 0.123 | 0.21 | 0.22 | 0.18 |
| 632 | 0.477 | 0.430 | 0.354 | 0.618 | 0.287 | 0.122 | 0.22 | 0.23 | 0.18 |
| 600 | 0.478 | 0.427 | 0.354 | 0.624 | 0.286 | 0.123 | 0.22 | 0.24 | 0.18 |
| 520 | 0.480 | 0.421 | 0.354 | 0.635 | 0.284 | 0.123 | 0.22 | 0.24 | 0.19 |
| 450 | 0.481 | 0.418 | 0.354 | 0.640 | 0.283 | 0.121 | 0.23 | 0.24 | 0.19 |
| 390 | 0.482 | 0.416 | 0.354 | 0.643 | 0.283 | 0.121 | 0.24 | 0.24 | 0.19 |
| 340 | 0.482 | 0.415 | 0.353 | 0.646 | 0.282 | 0.121 | 0.24 | 0.24 | 0.19 |
| 300 | 0.482 | 0.414 | 0.354 | 0.648 | 0.282 | 0.120 | 0.24 | 0.24 | 0.19 |
| 260 | 0.482 | 0.414 | 0.354 | 0.648 | 0.282 | 0.120 | 0.24 | 0.25 | 0.19 |
| 225 | 0.483 | 0.414 | 0.354 | 0.649 | 0.282 | 0.120 | 0.24 | 0.24 | 0.19 |
| 195 | 0.483 | 0.413 | 0.353 | 0.649 | 0.282 | 0.120 | 0.24 | 0.24 | 0.19 |
| 170 | 0.483 | 0.413 | 0.353 | 0.649 | 0.282 | 0.120 | 0.24 | 0.25 | 0.19 |
| 145 | 0.483 | 0.414 | 0.353 | 0.649 | 0.282 | 0.120 | 0.24 | 0.25 | 0.19 |
| 125 | 0.483 | 0.414 | 0.353 | 0.649 | 0.282 | 0.120 | 0.24 | 0.25 | 0.19 |
| 105 | 0.483 | 0.413 | 0.353 | 0.649 | 0.282 | 0.120 | 0.24 | 0.24 | 0.19 |
| 90 | 0.483 | 0.413 | 0.353 | 0.649 | 0.282 | 0.120 | 0.24 | 0.24 | 0.19 |
| 75 | 0.483 | 0.413 | 0.354 | 0.649 | 0.282 | 0.120 | 0.24 | 0.24 | 0.19 |
| 62 | 0.483 | 0.413 | 0.354 | 0.649 | 0.282 | 0.120 | 0.24 | 0.24 | 0.19 |
| 50 | 0.483 | 0.413 | 0.354 | 0.649 | 0.282 | 0.120 | 0.24 | 0.24 | 0.19 |
| 40 | 0.483 | 0.413 | 0.354 | 0.649 | 0.282 | 0.120 | 0.24 | 0.24 | 0.19 |

The three sizes side by side, as 6×6×6 / 6×12×12 / 12×12×12 cells, with about 2667 / 536 / 167 kept sweeps at each temperature. A larger box whose energy stays above a smaller one's may have fallen out of equilibrium, and its entropy is then too high
| T (K) | Energy (meV/atom) | Heat capacity (k per shared site) | Strongest wave of Ge/Rh/Au |
| --- | --- | --- | --- |
| 40000 | 64.94 / 64.79 / 64.70 | 0.00 / 0.00 / 0.00 | 0.04 / 0.01 / 0.01 |
| 16000 | 63.37 / 63.06 / 63.02 | 0.00 / 0.00 / 0.00 | 0.04 / 0.01 / 0.01 |
| 9000 | 61.03 / 60.67 / 60.53 | 0.01 / 0.01 / 0.01 | 0.04 / 0.01 / 0.01 |
| 6000 | 58.26 / 57.55 / 57.40 | 0.02 / 0.02 / 0.02 | 0.04 / 0.01 / 0.01 |
| 4000 | 53.14 / 51.68 / 51.60 | 0.05 / 0.06 / 0.06 | 0.04 / 0.01 / 0.01 |
| 3000 | 46.41 / 41.22 / 39.88 | 0.12 / 0.26 / 0.25 | 0.05 / 0.03 / 0.02 |
| 2400 | 37.32 / 9.35 / 9.68 | 0.24 / 0.68 / 0.55 | 0.07 / 0.10 / 0.07 |
| 2000 | 27.22 / −11.03 / −9.69 | 0.35 / 0.50 / 0.49 | 0.09 / 0.15 / 0.10 |
| 1700 | 17.76 / −22.01 / −20.72 | 0.37 / 0.36 / 0.30 | 0.11 / 0.17 / 0.11 |
| 1450 | 9.84 / −28.75 / −27.75 | 0.36 / 0.28 / 0.26 | 0.12 / 0.18 / 0.12 |
| 1200 | 2.34 / −33.96 / −33.21 | 0.33 / 0.20 / 0.21 | 0.14 / 0.19 / 0.12 |
| 1050 | −2.01 / −36.76 / −35.92 | 0.34 / 0.25 / 0.22 | 0.15 / 0.19 / 0.13 |
| 1027 | −2.83 / −37.08 / −36.37 | 0.35 / 0.22 / 0.22 | 0.15 / 0.19 / 0.13 |
| 987 | −4.12 / −38.17 / −37.09 | 0.38 / 0.25 / 0.20 | 0.16 / 0.19 / 0.13 |
| 948 | −5.55 / −39.24 / −37.96 | 0.41 / 0.33 / 0.27 | 0.16 / 0.19 / 0.12 |
| 900 | −7.31 / −40.87 / −38.99 | 0.47 / 0.53 / 0.31 | 0.17 / 0.19 / 0.13 |
| 869 | −8.89 / −42.84 / −40.77 | 0.60 / 1.04 / 0.71 | 0.17 / 0.19 / 0.13 |
| 829 | −10.71 / −48.21 / −46.70 | 0.67 / 0.86 / 1.16 | 0.17 / 0.18 / 0.12 |
| 780 | −13.71 / −51.18 / −50.09 | 0.65 / 0.54 / 0.42 | 0.18 / 0.18 / 0.12 |
| 750 | −15.25 / −52.25 / −51.19 | 0.61 / 0.40 / 0.37 | 0.18 / 0.18 / 0.12 |
| 711 | −17.32 / −53.79 / −52.23 | 0.53 / 0.31 / 0.24 | 0.18 / 0.18 / 0.12 |
| 680 | −18.64 / −54.77 / −53.19 | 0.42 / 0.24 / 0.20 | 0.18 / 0.17 / 0.12 |
| 632 | −20.31 / −55.89 / −54.20 | 0.31 / 0.20 / 0.15 | 0.19 / 0.17 / 0.12 |
| 600 | −21.02 / −56.20 / −54.60 | 0.28 / 0.15 / 0.13 | 0.18 / 0.17 / 0.12 |
| 520 | −22.75 / −57.15 / −55.61 | 0.17 / 0.08 / 0.05 | 0.20 / 0.17 / 0.12 |
| 450 | −23.63 / −57.63 / −56.00 | 0.16 / 0.02 / 0.03 | 0.21 / 0.17 / 0.12 |
| 390 | −24.48 / −57.83 / −56.27 | 0.10 / 0.00 / 0.01 | 0.22 / 0.17 / 0.12 |
| 340 | −24.91 / −57.82 / −56.53 | 0.07 / 0.01 / 0.01 | 0.22 / 0.17 / 0.12 |
| 300 | −25.12 / −57.80 / −56.66 | 0.05 / 0.00 / 0.01 | 0.22 / 0.17 / 0.12 |
| 260 | −25.18 / −57.84 / −56.71 | 0.03 / 0.00 / 0.00 | 0.22 / 0.17 / 0.12 |
| 225 | −25.27 / −57.84 / −56.74 | 0.01 / 0.00 / 0.00 | 0.22 / 0.17 / 0.12 |
| 195 | −25.29 / −57.84 / −56.75 | 0.01 / 0.00 / 0.00 | 0.22 / 0.17 / 0.12 |
| 170 | −25.31 / −57.84 / −56.77 | 0.01 / 0.00 / 0.00 | 0.22 / 0.17 / 0.12 |
| 145 | −25.31 / −57.84 / −56.78 | 0.01 / 0.00 / 0.00 | 0.22 / 0.17 / 0.12 |
| 125 | −25.33 / −57.84 / −56.79 | 0.00 / 0.00 / 0.00 | 0.22 / 0.17 / 0.12 |
| 105 | −25.33 / −57.84 / −56.78 | 0.00 / 0.00 / 0.00 | 0.22 / 0.17 / 0.12 |
| 90 | −25.33 / −57.84 / −56.79 | 0.00 / 0.00 / 0.00 | 0.22 / 0.17 / 0.12 |
| 75 | −25.33 / −57.84 / −56.79 | 0.00 / 0.00 / 0.00 | 0.22 / 0.17 / 0.12 |
| 62 | −25.33 / −57.84 / −56.80 | 0.00 / 0.00 / 0.00 | 0.22 / 0.17 / 0.12 |
| 50 | −25.34 / −57.84 / −56.80 | 0.00 / 0.00 / 0.00 | 0.22 / 0.17 / 0.12 |
| 40 | −25.34 / −57.84 / −56.80 | 0.00 / 0.00 / 0.00 | 0.22 / 0.17 / 0.12 |
